# A search under pressure: Ga3CoCl6

DFT here is VASP in r²SCAN+rVV10.

S1 at 5 GPa, as DFT relaxed it:
R3; a 9.206, b 9.206, c 7.761, α 90.0, β 90.0, γ 120.0
Ga 9b 0.829 0.544 0.327
Co 3a 0.000 0.000 0.172
Cl 9b 0.783 0.974 0.699
Cl 9b 0.819 0.783 0.343
Ga has 3 Cl at 2.25–2.35 Å; Co has 3 Cl at 2.28 Å; Ga–Co contacts of 2.24 Å.

VASP's OSZICAR for S1 at 5 GPa, and the stress from its OUTCAR, to which the script adds a correction for the finite basis (the Pulay stress):
       N       E                     dE             d eps       ncg     rms          rms(c)
DAV:   1    -0.928393207112E+02   -0.92839E+02   -0.48873E+00  2944   0.562E+01    0.106E+01
DAV:   2    -0.998496096199E+02   -0.70103E+01   -0.30204E+01  2776   0.300E+02    0.327E+01
DAV:   3    -0.915586974418E+02    0.82909E+01   -0.20698E+01  2768   0.984E+01    0.208E+00
DAV:   4    -0.917699513750E+02   -0.21125E+00   -0.10106E+00  2880   0.596E+00    0.252E+00
DAV:   5    -0.917781898550E+02   -0.82385E-02   -0.13147E-01  3568   0.242E+00    0.362E+00
DAV:   6    -0.917711845318E+02    0.70053E-02   -0.20454E-02  3304   0.314E+00    0.450E+00
DAV:   7    -0.917525383091E+02    0.18646E-01   -0.38356E-02  3384   0.231E+00    0.961E+00
DAV:   8    -0.915759364462E+02    0.17660E+00   -0.81286E-01  3360   0.251E+00    0.112E+01
DAV:   9    -0.915946381135E+02   -0.18702E-01   -0.43795E-02  2424   0.121E+00    0.107E+01
DAV:  10    -0.915933987376E+02    0.12394E-02   -0.53893E-03  3552   0.618E-01    0.105E+01
DAV:  11    -0.907268098028E+02    0.86659E+00   -0.23782E+00  2496   0.618E+00    0.189E+01
DAV:  12    -0.916957574599E+02   -0.96895E+00   -0.17557E+00  3112   0.691E+00    0.567E+00
DAV:  13    -0.917523274345E+02   -0.56570E-01   -0.50067E-01  3416   0.396E+00    0.301E+00
DAV:  14    -0.917599690120E+02   -0.76416E-02   -0.10068E-01  3096   0.158E+00    0.479E+00
DAV:  15    -0.917336259386E+02    0.26343E-01   -0.14025E-02  3152   0.851E-01    0.748E+00
DAV:  16    -0.917516164784E+02   -0.17991E-01   -0.10234E-02  3384   0.353E-01    0.694E+00
DAV:  17    -0.917516915711E+02   -0.75093E-04   -0.11972E-03  2696   0.174E-01    0.697E+00
DAV:  18    -0.917652801484E+02   -0.13589E-01   -0.89163E-03  3464   0.344E-01    0.569E+00
DAV:  19    -0.917783188120E+02   -0.13039E-01   -0.33629E-02  3144   0.947E-01    0.163E+00
DAV:  20    -0.917786753651E+02   -0.35655E-03   -0.48572E-03  3296   0.408E-01    0.822E-01
DAV:  21    -0.917796491730E+02   -0.97381E-03   -0.62707E-04  3088   0.234E-01    0.160E+00
DAV:  22    -0.917684761860E+02    0.11173E-01   -0.52565E-02  3264   0.612E-01    0.277E+00
DAV:  23    -0.917735248533E+02   -0.50487E-02   -0.67595E-03  2864   0.578E-01    0.264E+00
DAV:  24    -0.917770798391E+02   -0.35550E-02   -0.39457E-02  3296   0.522E-01    0.207E+00
DAV:  25    -0.917751636412E+02    0.19162E-02   -0.40594E-03  3464   0.345E-01    0.781E-01
DAV:  26    -0.917744423251E+02    0.72132E-03   -0.69713E-04  3072   0.114E-01    0.497E-01
DAV:  27    -0.917747122156E+02   -0.26989E-03   -0.20876E-04  2896   0.127E-01    0.385E-01
DAV:  28    -0.917743121017E+02    0.40011E-03   -0.13590E-04  3232   0.202E-01    0.113E-01
DAV:  29    -0.917743780361E+02   -0.65934E-04   -0.37532E-05  2520   0.353E-02    0.104E-01
DAV:  30    -0.917744457841E+02   -0.67748E-04   -0.24643E-06  1600   0.355E-02    0.706E-02
DAV:  31    -0.917745637500E+02   -0.11797E-03   -0.60760E-06  1672   0.541E-02    0.208E-01
DAV:  32    -0.917744781313E+02    0.85619E-04   -0.49177E-06  1616   0.383E-02    0.138E-01
DAV:  33    -0.917744145156E+02    0.63616E-04   -0.16204E-06  1496   0.318E-02    0.818E-02
DAV:  34    -0.917744024731E+02    0.12042E-04   -0.10650E-06  1520   0.235E-02    0.781E-02
DAV:  35    -0.917743993791E+02    0.30940E-05   -0.68138E-07  1504   0.197E-02    0.869E-02
DAV:  36    -0.917743915939E+02    0.77852E-05   -0.60943E-07  1512   0.173E-02    0.901E-02
DAV:  37    -0.917743835539E+02    0.80401E-05   -0.54695E-07  1472   0.160E-02    0.893E-02
DAV:  38    -0.917743928651E+02   -0.93112E-05   -0.44016E-07  1480   0.161E-02    0.961E-02
DAV:  39    -0.917743850227E+02    0.78423E-05   -0.48862E-07  1472   0.132E-02    0.890E-02
DAV:  40    -0.917743390674E+02    0.45955E-04   -0.10720E-06  1488   0.220E-02    0.496E-02
DAV:  41    -0.917743191862E+02    0.19881E-04   -0.10669E-06  1488   0.214E-02    0.329E-02
DAV:  42    -0.917743223202E+02   -0.31340E-05   -0.93104E-07  1440   0.215E-02    0.296E-02
DAV:  43    -0.917743119731E+02    0.10347E-04   -0.12849E-06  1376   0.245E-02    0.144E-02
DAV:  44    -0.917743134405E+02   -0.14674E-05   -0.12998E-06  1376   0.272E-02
   1 F= -.91774313E+02 E0= -.91774313E+02  d E =-.143828E-32
  in kB      47.58113    47.58113    47.30828    -0.00010     0.00000     0.00000
  external pressure =       47.49 kB  Pullay stress =        0.00 kB

S49 at 5 GPa, as DFT relaxed it:
P1; a 5.909, b 7.458, c 14.343, α 103.8, β 91.1, γ 109.5
Ga 0.176 0.880 0.965
Ga 0.904 0.415 0.791
Ga 0.864 0.708 0.245
Ga 0.055 0.380 0.578
Ga 0.001 0.760 0.458
Ga 0.777 0.030 0.910
Ga 0.252 0.553 0.295
Ga 0.950 0.087 0.122
Ga 0.526 0.211 0.624
Co 0.792 0.819 0.996
Co 0.867 0.163 0.662
Co 0.872 0.496 0.331
Cl 0.269 0.376 0.137
Cl 0.049 0.342 0.924
Cl 0.466 0.160 0.947
Cl 0.419 0.780 0.046
Cl 0.641 0.555 0.861
Cl 0.821 0.604 0.082
Cl 0.211 0.708 0.811
Cl 0.113 0.709 0.601
Cl 0.490 0.495 0.606
Cl 0.690 0.942 0.746
Cl 0.743 0.907 0.525
Cl 0.222 0.145 0.717
Cl 0.314 0.051 0.468
Cl 0.131 0.016 0.249
Cl 0.547 0.831 0.279
Cl 0.494 0.448 0.376
Cl 0.706 0.234 0.199
Cl 0.912 0.286 0.418
Ga has 3 Cl at 2.25–2.42 Å; Co has 3 Cl at 2.27–2.31 Å; Ga–Co contacts of 2.23–2.26 Å.

VASP's OSZICAR for S49 at 5 GPa, and the stress from its OUTCAR, to which the script adds a correction for the finite basis (the Pulay stress):
       N       E                     dE             d eps       ncg     rms          rms(c)
DAV:   1    -0.278906946006E+03   -0.27891E+03   -0.15473E+01 13720   0.905E+01    0.202E+01
DAV:   2    -0.318521756231E+03   -0.39615E+02   -0.76503E+01 11488   0.412E+02    0.667E+01
DAV:   3    -0.275557990173E+03    0.42964E+02   -0.37376E+01 11648   0.161E+02    0.107E+01
DAV:   4    -0.275223725669E+03    0.33426E+00   -0.74061E+00 13968   0.422E+01    0.449E+00
DAV:   5    -0.275157366620E+03    0.66359E-01   -0.74653E-01 14552   0.104E+01    0.416E+00
DAV:   6    -0.275163668040E+03   -0.63014E-02   -0.22762E-01 14544   0.289E+00    0.481E+00
DAV:   7    -0.275188062617E+03   -0.24395E-01   -0.15443E-01 14072   0.739E+00    0.632E+00
DAV:   8    -0.275150991976E+03    0.37071E-01   -0.58856E-02 14344   0.355E+00    0.693E+00
DAV:   9    -0.275131752911E+03    0.19239E-01   -0.26003E-01 13448   0.403E+00    0.410E+00
DAV:  10    -0.275256475971E+03   -0.12472E+00   -0.51093E-01 12752   0.881E+00    0.111E+01
DAV:  11    -0.275141647047E+03    0.11483E+00   -0.16573E-01 14128   0.725E+00    0.108E+01
DAV:  12    -0.275093284942E+03    0.48362E-01   -0.18234E-01 14176   0.259E+00    0.829E+00
DAV:  13    -0.275098931456E+03   -0.56465E-02   -0.24668E-02 14176   0.125E+00    0.740E+00
DAV:  14    -0.275089237209E+03    0.96942E-02   -0.12256E-02 14328   0.837E-01    0.684E+00
DAV:  15    -0.275093626280E+03   -0.43891E-02   -0.55941E-03 14384   0.522E-01    0.677E+00
DAV:  16    -0.275093713555E+03   -0.87275E-04   -0.29683E-03 14080   0.344E-01    0.656E+00
DAV:  17    -0.275030803748E+03    0.62910E-01   -0.96053E-02 12280   0.368E+00    0.302E+00
DAV:  18    -0.275025978107E+03    0.48256E-02   -0.43540E-02 13888   0.172E+00    0.180E+00
DAV:  19    -0.275027680695E+03   -0.17026E-02   -0.71394E-03 12752   0.769E-01    0.147E+00
DAV:  20    -0.275027897265E+03   -0.21657E-03   -0.31532E-03 14040   0.420E-01    0.133E+00
DAV:  21    -0.275028029968E+03   -0.13270E-03   -0.14438E-03 13240   0.217E-01    0.130E+00
DAV:  22    -0.275027271812E+03    0.75816E-03   -0.17711E-03 12928   0.518E-01    0.120E+00
DAV:  23    -0.275027330066E+03   -0.58254E-04   -0.96617E-03 12800   0.903E-01    0.205E+00
DAV:  24    -0.275027860040E+03   -0.52997E-03   -0.30081E-03 14448   0.423E-01    0.228E+00
DAV:  25    -0.275027828720E+03    0.31320E-04   -0.56416E-04 13472   0.174E-01    0.227E+00
DAV:  26    -0.275028007381E+03   -0.17866E-03   -0.25240E-04  9536   0.116E-01    0.241E+00
DAV:  27    -0.275027663877E+03    0.34350E-03   -0.12728E-04  7856   0.111E-01    0.222E+00
DAV:  28    -0.275026208776E+03    0.14551E-02   -0.45504E-04 12440   0.230E-01    0.136E+00
DAV:  29    -0.275026027520E+03    0.18126E-03   -0.14964E-04 12312   0.921E-02    0.123E+00
DAV:  30    -0.275025988444E+03    0.39076E-04   -0.24845E-05  6824   0.843E-02    0.121E+00
DAV:  31    -0.275025456899E+03    0.53155E-03   -0.12837E-04 11128   0.110E-01    0.879E-01
DAV:  32    -0.275025238175E+03    0.21872E-03   -0.72365E-05  9216   0.709E-02    0.723E-01
DAV:  33    -0.275024985666E+03    0.25251E-03   -0.31438E-05  6784   0.100E-01    0.535E-01
DAV:  34    -0.275024419174E+03    0.56649E-03   -0.81539E-05  9200   0.151E-01    0.212E-01
DAV:  35    -0.275024169660E+03    0.24951E-03   -0.61144E-05  7672   0.747E-02    0.292E-01
DAV:  36    -0.275024110809E+03    0.58851E-04   -0.43443E-05  7224   0.618E-02    0.337E-01
DAV:  37    -0.275024129319E+03   -0.18510E-04   -0.10026E-05  5536   0.558E-02    0.321E-01
DAV:  38    -0.275024149153E+03   -0.19834E-04   -0.60990E-06  5440   0.462E-02    0.281E-01
DAV:  39    -0.275024044071E+03    0.10508E-03   -0.39758E-05  7256   0.607E-02    0.304E-01
DAV:  40    -0.275023911793E+03    0.13228E-03   -0.13518E-05  5584   0.635E-02    0.404E-01
DAV:  41    -0.275023814355E+03    0.97438E-04   -0.10133E-05  5560   0.612E-02    0.493E-01
DAV:  42    -0.275023770780E+03    0.43575E-04   -0.12319E-05  5464   0.727E-02    0.544E-01
DAV:  43    -0.275023792257E+03   -0.21477E-04   -0.15645E-05  5680   0.616E-02    0.537E-01
DAV:  44    -0.275023778671E+03    0.13587E-04   -0.93122E-06  5520   0.520E-02    0.549E-01
DAV:  45    -0.275023890674E+03   -0.11200E-03   -0.73828E-06  5440   0.506E-02    0.458E-01
DAV:  46    -0.275024010232E+03   -0.11956E-03   -0.83199E-06  5440   0.554E-02    0.365E-01
DAV:  47    -0.275024414800E+03   -0.40457E-03   -0.64646E-05  7800   0.777E-02    0.104E-01
DAV:  48    -0.275024548395E+03   -0.13360E-03   -0.26048E-05  5792   0.716E-02    0.109E-01
DAV:  49    -0.275024626293E+03   -0.77898E-04   -0.84449E-06  5440   0.550E-02    0.135E-01
DAV:  50    -0.275024736813E+03   -0.11052E-03   -0.13126E-05  5648   0.558E-02    0.187E-01
DAV:  51    -0.275024736404E+03    0.40913E-06   -0.82770E-06  5520   0.492E-02
   1 F= -.27502474E+03 E0= -.27502474E+03  d E =-.110365E-22
  in kB      46.84133    46.87760    46.70991    -0.03900     0.00598     0.06208
  external pressure =       46.81 kB  Pullay stress =        0.00 kB

S147 at 5 GPa, as DFT relaxed it:
P1; a 5.908, b 7.467, c 9.358, α 88.3, β 80.8, γ 70.8
Ga 0.804 0.419 0.635
Ga 0.041 0.907 0.131
Ga 0.969 0.470 0.313
Ga 0.518 0.099 0.061
Ga 0.211 0.591 0.549
Ga 0.919 0.975 0.813
Co 0.864 0.166 0.006
Co 0.831 0.671 0.504
Cl 0.478 0.806 0.088
Cl 0.225 0.691 0.782
Cl 0.097 0.590 0.098
Cl 0.226 0.211 0.922
Cl 0.696 0.427 0.880
Cl 0.721 0.355 0.212
Cl 0.499 0.306 0.575
Cl 0.284 0.185 0.292
Cl 0.077 0.117 0.613
Cl 0.882 0.921 0.370
Cl 0.460 0.743 0.436
Cl 0.665 0.871 0.705
Ga has 3 Cl at 2.25–2.41 Å; Co has 3 Cl at 2.27–2.31 Å; Ga–Co contacts of 2.23–2.26 Å.

VASP's OSZICAR for S147 at 5 GPa, and the stress from its OUTCAR, to which the script adds a correction for the finite basis (the Pulay stress):
       N       E                     dE             d eps       ncg     rms          rms(c)
DAV:   1    -0.184220709990E+03   -0.18422E+03   -0.74511E+00 11800   0.449E+01    0.110E+01
DAV:   2    -0.190939468001E+03   -0.67188E+01   -0.26963E+01 11304   0.194E+02    0.307E+01
DAV:   3    -0.182969239305E+03    0.79702E+01   -0.10503E+01 11872   0.789E+01    0.283E+00
DAV:   4    -0.183231226071E+03   -0.26199E+00   -0.14516E+00 12328   0.749E+00    0.315E+00
DAV:   5    -0.183239519891E+03   -0.82938E-02   -0.16110E-01 12856   0.617E+00    0.414E+00
DAV:   6    -0.183272670937E+03   -0.33151E-01   -0.94350E-02 12520   0.745E+00    0.599E+00
DAV:   7    -0.183271568817E+03    0.11021E-02   -0.15291E-02 10768   0.460E-01    0.662E+00
DAV:   8    -0.183251196771E+03    0.20372E-01   -0.92279E-02 12656   0.856E+00    0.308E+00
DAV:   9    -0.183252020083E+03   -0.82331E-03   -0.33452E-02 10884   0.841E-01    0.227E+00
DAV:  10    -0.183253133121E+03   -0.11130E-02   -0.12148E-02 12800   0.538E-01    0.292E+00
DAV:  11    -0.183253695665E+03   -0.56254E-03   -0.39686E-03 11568   0.256E-01    0.344E+00
DAV:  12    -0.183252902531E+03    0.79313E-03   -0.29899E-03 11088   0.465E-01    0.310E+00
DAV:  13    -0.183251982969E+03    0.91956E-03   -0.18417E-03 12720   0.293E-01    0.239E+00
DAV:  14    -0.183251637109E+03    0.34586E-03   -0.67216E-04 11632   0.145E-01    0.218E+00
DAV:  15    -0.183250608265E+03    0.10288E-02   -0.43531E-04 12168   0.154E-01    0.142E+00
DAV:  16    -0.183249010710E+03    0.15976E-02   -0.30010E-04 10520   0.254E-01    0.176E-01
DAV:  17    -0.183248876264E+03    0.13445E-03   -0.12788E-04 10116   0.129E-01    0.122E-01
DAV:  18    -0.183248692353E+03    0.18391E-03   -0.81158E-05  8840   0.126E-01    0.147E-01
DAV:  19    -0.183248556654E+03    0.13570E-03   -0.60988E-05  8708   0.995E-02    0.230E-01
DAV:  20    -0.183248590660E+03   -0.34006E-04   -0.33321E-05  6944   0.107E-01    0.174E-01
DAV:  21    -0.183248679644E+03   -0.88985E-04   -0.12849E-05  5296   0.671E-02    0.842E-02
DAV:  22    -0.183248781432E+03   -0.10179E-03   -0.62507E-06  5336   0.528E-02    0.253E-02
DAV:  23    -0.183248808892E+03   -0.27460E-04   -0.49756E-06  5072   0.445E-02    0.523E-02
DAV:  24    -0.183248821798E+03   -0.12906E-04   -0.32167E-06  5336   0.457E-02    0.658E-02
DAV:  25    -0.183248814416E+03    0.73812E-05   -0.27939E-06  4976   0.346E-02    0.602E-02
DAV:  26    -0.183248791087E+03    0.23330E-04   -0.21586E-06  5320   0.354E-02    0.384E-02
DAV:  27    -0.183248772236E+03    0.18850E-04   -0.17621E-06  5044   0.268E-02    0.208E-02
DAV:  28    -0.183248764325E+03    0.79114E-05   -0.14648E-06  5208   0.284E-02    0.141E-02
DAV:  29    -0.183248751874E+03    0.12450E-04   -0.11856E-06  5000   0.222E-02    0.326E-03
DAV:  30    -0.183248749526E+03    0.23483E-05   -0.99780E-07  4848   0.229E-02
   1 F= -.18324875E+03 E0= -.18324875E+03  d E =-.499098E-21
  in kB      44.49903    44.68731    44.54703    -0.00051    -0.04379     0.00071
  external pressure =       44.58 kB  Pullay stress =        0.00 kB

GaCo at 5 GPa, as DFT relaxed it:
Pm-3m; a 2.817, b 2.817, c 2.817, α 90.0, β 90.0, γ 90.0
Ga 1b 0.500 0.500 0.500
Co 1a 0.000 0.000 0.000
Ga has 14 neighbours at 2.44–2.82 Å; Co has 14 neighbours at 2.44–2.82 Å.

VASP's OSZICAR for GaCo at 5 GPa, and the stress from its OUTCAR, to which the script adds a correction for the finite basis (the Pulay stress):
       N       E                     dE             d eps       ncg     rms          rms(c)
DAV:   1     0.187366154634E+03    0.18737E+03   -0.17560E+04 14736   0.290E+03
DAV:   2    -0.271347601934E+02   -0.21450E+03   -0.20018E+03 17072   0.590E+02
DAV:   3    -0.348116522898E+02   -0.76769E+01   -0.76500E+01 14272   0.993E+01
DAV:   4    -0.349024016331E+02   -0.90749E-01   -0.90734E-01 13648   0.719E+00
DAV:   5    -0.349059139184E+02   -0.35123E-02   -0.35123E-02 15296   0.142E+00
DAV:   6    -0.349059754873E+02   -0.61569E-04   -0.61569E-04 14272   0.154E-01    0.236E+01
DAV:   7    -0.243618486737E+02    0.10544E+02   -0.15027E+01 12960   0.184E+02    0.134E+01
DAV:   8    -0.247916700219E+02   -0.42982E+00   -0.15193E+00 16496   0.476E+01    0.720E+00
DAV:   9    -0.251533814147E+02   -0.36171E+00   -0.27303E-01 15376   0.187E+01    0.342E+00
DAV:  10    -0.252441951541E+02   -0.90814E-01   -0.11080E-01 16848   0.105E+01    0.226E+00
DAV:  11    -0.252743155329E+02   -0.30120E-01   -0.65840E-02 15968   0.705E+00    0.166E+00
DAV:  12    -0.252700633347E+02    0.42522E-02   -0.30764E-02 16592   0.334E+00    0.783E-01
DAV:  13    -0.252752736313E+02   -0.52103E-02   -0.79418E-04 17104   0.504E-01    0.298E-01
DAV:  14    -0.252776139026E+02   -0.23403E-02   -0.14891E-03 15936   0.950E-01    0.138E-01
DAV:  15    -0.252778641712E+02   -0.25027E-03   -0.36126E-04 16128   0.461E-01    0.106E-01
DAV:  16    -0.252778881447E+02   -0.23973E-04   -0.76250E-05 15952   0.171E-01    0.454E-02
DAV:  17    -0.252779008150E+02   -0.12670E-04   -0.33702E-05 16336   0.116E-01    0.189E-02
DAV:  18    -0.252779091158E+02   -0.83007E-05   -0.62560E-06 16208   0.503E-02    0.114E-02
DAV:  19    -0.252779095924E+02   -0.47668E-06   -0.13407E-06 13440   0.240E-02
   1 F= -.25277910E+02 E0= -.25274892E+02  d E =-.603569E-02  mag=     0.3524
  in kB      25.23940    25.23940    25.23940    -0.00000    -0.00000    -0.00000
  external pressure =       25.24 kB  Pullay stress =        0.00 kB

GaCl3 at 5 GPa, as DFT relaxed it:
R-3; a 5.812, b 5.812, c 16.183, α 90.0, β 90.0, γ 120.0
Ga 6c 0.333 0.667 0.001
Cl 18f 0.659 0.002 0.083
Ga has 6 Cl at 2.34 Å.

VASP's OSZICAR for GaCl3 at 5 GPa, and the stress from its OUTCAR, to which the script adds a correction for the finite basis (the Pulay stress):
       N       E                     dE             d eps       ncg     rms          rms(c)
DAV:   1    -0.668753940133E+02   -0.66875E+02   -0.21200E+00  8872   0.134E+01    0.347E+00
DAV:   2    -0.668539310435E+02    0.21463E-01   -0.16517E-01  9016   0.735E+00    0.242E+00
DAV:   3    -0.668582392328E+02   -0.43082E-02   -0.40183E-02 10136   0.191E+00    0.139E+00
DAV:   4    -0.668562832820E+02    0.19560E-02   -0.87961E-03 10800   0.139E+00    0.634E-01
DAV:   5    -0.668559236806E+02    0.35960E-03   -0.11375E-03  9264   0.371E-01    0.152E-01
DAV:   6    -0.668557578033E+02    0.16588E-03   -0.18397E-04  7704   0.828E-02    0.417E-02
DAV:   7    -0.668558723193E+02   -0.11452E-03   -0.35449E-05  9048   0.280E-02    0.268E-02
DAV:   8    -0.668558111105E+02    0.61209E-04   -0.19755E-06  5792   0.175E-02    0.225E-02
DAV:   9    -0.668558661795E+02   -0.55069E-04   -0.71124E-07  5440   0.152E-02    0.132E-02
DAV:  10    -0.668558456225E+02    0.20557E-04   -0.35093E-07  5416   0.837E-03    0.113E-03
DAV:  11    -0.668558437860E+02    0.18365E-05   -0.19988E-07  5296   0.491E-03
   1 F= -.66855844E+02 E0= -.66855844E+02  d E =-.166114E-23
  in kB      47.58444    47.58444    47.42705     0.00000    -0.00000    -0.00000
  external pressure =       47.53 kB  Pullay stress =        0.00 kB
